# A search for the first reaction for S39: TaVCu18As3PO24

Its self-consistent runs, the preliminary ones and those for corrections included. Energies and band edges depend on the cutoff and k-points, and different programs and functionals share no zero
| Program | Functional | Cutoff (eV) | Cell | Å³/atom | k-points | Energy (eV) | Pressure (GPa) | Largest force (eV/Å) |
| --- | --- | --- | --- | --- | --- | --- | --- | --- |
| VASP | r2scan+rvv10 (spin) | 500 | Cu2O2 | 10.677 | 42 | −35.73753 |  | 0.0055 |
| VASP | r2scan+rvv10 (spin) | 600 | Cu2O2 | 10.638 | 57 | −35.72753 | −0.049 | 0.0028 |
| VASP | r2scan+rvv10 | 500 | Cu2O2 | 10.638 | 86 | −35.61277 |  | 0.0047 |
| VASP | r2scan+rvv10 (spin) | 500 | Cu2O2 | 10.638 | 86 | −35.73979 |  | 0.0046 |
| VASP | r2scan+rvv10 (spin) | 500 | Cu2O2 | 10.638 | 86 | −35.78829 |  | 0.0045 |
| VASP | r2scan+rvv10 (spin) | 500 | Cu4O4 | 10.638 | 48 | −71.57899 |  | 0.0021 |
| VASP | r2scan+rvv10 (spin) | 500 | Cu4O4 | 10.638 | 48 | −71.57279 |  | 0.0023 |
| VASP | r2scan+rvv10 (spin) | 500 | Cu4O4 | 10.638 | 50 | −71.60525 |  | 0.1669 |
| VASP | r2scan+rvv10 (spin) | 500 | Cu2O2 | 10.638 | 95 | −35.73916 |  | 0.0037 |
| VASP | r2scan+rvv10 (spin) | 500 | Cu8O8 | 10.638 | 24 | −143.19536 |  | 0.0030 |
| VASP | r2scan+rvv10 (spin) | 500 | Cu4O4 | 10.638 | 44 | −71.63943 |  | 0.0031 |
| VASP | r2scan+rvv10 (spin) | 500 | Cu2O2 | 10.638 | 88 | −35.73871 |  | 0.0046 |
| VASP | r2scan+rvv10 (spin) | 600 | Cu4O4 | 10.655 | 21 | −71.61340 | 0.177 | 0.0060 |
| VASP | r2scan+rvv10 | 600 | Cu2O2 | 10.623 | 57 | −35.60779 | −0.073 | 0.0115 |
| VASP | r2scan+rvv10 (spin) | 600 | Cu4O4 | 10.655 | 58 | −71.61332 | −0.104 | 0.0072 |
| VASP | r2scan+rvv10 | 600 | Cu2O2 | 10.623 | 728 | −35.60753 | −0.034 | 0.0119 |
| VASP | r2scan+rvv10 (spin) | 500 | Cu6As4O16 | 11.381 | 10 | −241.52475 |  | 0.5068 |
| VASP | r2scan+rvv10 (spin) | 600 | Cu6As4O16 | 11.255 | 10 | −241.53754 | −0.020 | 0.0106 |
| VASP | r2scan+rvv10 (spin) | 600 | Cu6As4O16 | 11.255 | 34 | −241.53813 | −0.003 | 0.0109 |
| VASP | r2scan+rvv10 | 500 | Cu6As4O16 | 11.255 | 16 | −239.69889 |  | 0.5558 |
| VASP | r2scan+rvv10 (spin) | 500 | Cu6As4O16 | 11.255 | 16 | −241.58876 |  | 0.0208 |
| VASP | r2scan+rvv10 (spin) | 500 | Cu6As4O16 | 11.255 | 16 | −241.67878 |  | 0.1320 |
| VASP | r2scan+rvv10 (spin) | 500 | Cu6As4O16 | 11.255 | 16 | −241.62341 |  | 0.0661 |
| VASP | r2scan+rvv10 (spin) | 500 | Cu6As4O16 | 11.255 | 16 | −241.63753 |  | 0.1377 |
| VASP | r2scan+rvv10 (spin) | 600 | Cu6As4O16 | 11.255 | 30 | −241.62855 | 0.015 | 0.1420 |
| VASP | r2scan+rvv10 (spin) | 500 | V2Cu2O6 | 9.872 | 14 | −106.99961 |  | 0.2339 |
| VASP | r2scan+rvv10 | 600 | V2Cu2O6 | 9.734 | 14 | −107.05013 | 0.247 | 0.0099 |
| VASP | r2scan+rvv10 | 600 | V2Cu2O6 | 9.734 | 40 | −107.05053 | 0.063 | 0.0083 |
| VASP | r2scan+rvv10 (spin) | 500 | V2Cu2O6 | 9.734 | 18 | −107.01932 |  | 0.0176 |
| VASP | r2scan+rvv10 | 500 | V2Cu2O6 | 9.734 | 18 | −107.01932 |  | 0.0178 |
| VASP | r2scan+rvv10 (spin) | 500 | Ta2P2O10 | 11.914 | 8 | −216.38634 |  | 0.1196 |
| VASP | r2scan+rvv10 | 600 | Ta2P2O10 | 11.618 | 8 | −216.46230 | −0.025 | 0.0230 |
| VASP | r2scan+rvv10 | 600 | Ta2P2O10 | 11.618 | 26 | −216.46298 | −0.044 | 0.0224 |
| VASP | r2scan+rvv10 | 600 | C1O2 | 650.000 | 1 | −25.19198 | −0.000 | 0.0070 |
| VASP | r2scan+rvv10 | 600 | C1O2 | 650.000 | 1 | −25.19197 | −0.000 | 0.0072 |
| VASP | r2scan+rvv10 (spin) | 500 | C4O8 | 17.268 | 4 | −101.83379 |  | 0.3835 |
| VASP | r2scan+rvv10 | 600 | C4O8 | 13.412 | 4 | −102.13508 | −0.073 | 0.0234 |
| VASP | r2scan+rvv10 | 600 | C4O8 | 13.446 | 4 | −102.13466 | −0.009 | 0.0006 |
| VASP | r2scan+rvv10 | 600 | C4O8 | 13.446 | 15 | −102.13500 | −0.185 | 0.0004 |
| VASP | r2scan+rvv10 (spin) | 500 | C4O8 | 14.733 | 6 | −102.00402 |  | 0.3249 |
| VASP | r2scan+rvv10 | 600 | C4O8 | 13.441 | 4 | −102.13432 | −0.039 | 0.0099 |
| VASP | r2scan+rvv10 | 600 | C4O8 | 13.441 | 15 | −102.13514 | −0.208 | 0.0097 |
| VASP | r2scan+rvv10 (spin) | 500 | C2O4 | 14.759 | 18 | −50.96311 |  | 0.3321 |
| VASP | r2scan+rvv10 | 600 | C2O4 | 13.429 | 15 | −51.01568 | −0.078 | 0.0307 |
| VASP | r2scan+rvv10 | 600 | C2O4 | 13.429 | 60 | −51.01582 | −0.233 | 0.0301 |
| VASP | r2scan+rvv10 (spin) | 500 | Cu4As8O16 | 15.526 | 6 | −280.96583 |  | 0.1649 |
| VASP | r2scan+rvv10 (spin) | 600 | Cu4As8O16 | 14.428 | 5 | −281.20014 | 0.046 | 0.0148 |
| VASP | r2scan+rvv10 | 500 | Cu4As8O16 | 14.428 | 7 | −279.27767 |  | 0.2517 |
| VASP | r2scan+rvv10 (spin) | 500 | Cu4As8O16 | 14.428 | 7 | −281.22024 |  | 0.0191 |
| VASP | r2scan+rvv10 (spin) | 500 | Cu4As8O16 | 14.428 | 7 | −281.17553 |  | 0.0247 |
| VASP | r2scan+rvv10 (spin) | 500 | Cu4As8O16 | 14.428 | 7 | −281.20867 |  | 0.0172 |
| VASP | r2scan+rvv10 (spin) | 600 | Cu4As8O16 | 14.428 | 12 | −281.20156 | −0.004 | 0.0156 |
| VASP | r2scan+rvv10 (spin) | 500 | Ta4P4O20 | 14.619 | 8 | −432.71998 |  | 0.2052 |
| VASP | r2scan+rvv10 | 600 | Ta4P4O20 | 14.516 | 5 | −432.78934 | 0.016 | 0.0097 |
| VASP | r2scan+rvv10 | 600 | Ta4P4O20 | 14.516 | 18 | −432.79676 | 0.016 | 0.0148 |
